# Self-consistent phonons for F1-1: BaReMo5

Its self-consistent runs, the preliminary ones and those for corrections included. Energies and band edges depend on the cutoff and k-points, and different programs and functionals share no zero
| Program | Functional | Cutoff (eV) | Cell | Å³/atom | k-points | Energy (eV) | Pressure (GPa) | Largest force (eV/Å) |
| --- | --- | --- | --- | --- | --- | --- | --- | --- |
| Our DFT code | r2scan+rvv10 | 500 | Ba6Mo30Re6 | 21.703 | 6 | −250021.97573 | −0.242 | 0.0523 |
| Our DFT code | r2scan+rvv10 | 500 | Ba6Mo30Re6 | 21.639 | 15 | −250021.88872 | −0.001 | 0.0038 |
| Our DFT code | r2scan+rvv10 | 500 | Ba6Mo30Re6 | 21.639 | 25 | −250021.93181 | −0.007 | 0.0433 |
| Our DFT code | r2scan+rvv10 | 500 | Ba6Mo30Re6 | 21.639 | 32 | −250021.91054 | 0.011 | 0.0532 |
| Our DFT code | r2scan+rvv10 | 500 | Ba24Mo120Re24 | 22.111 | 8 | −1000080.22506 | −0.378 | 2.0136 |
| Our DFT code | r2scan+rvv10 | 500 | Ba24Mo120Re24 | 22.111 | 8 | −1000079.83720 | −0.702 | 3.0068 |
| Our DFT code | r2scan+rvv10 | 500 | Ba24Mo120Re24 | 22.111 | 8 | −1000081.16310 | −0.278 | 2.0870 |
| Our DFT code | r2scan+rvv10 | 500 | Ba24Mo120Re24 | 22.111 | 8 | −1000079.62595 | 0.089 | 2.4856 |
| Our DFT code | r2scan+rvv10 | 500 | Ba24Mo120Re24 | 22.111 | 8 | −1000079.82998 | −0.363 | 2.3472 |
| Our DFT code | r2scan+rvv10 | 500 | Ba24Mo120Re24 | 22.111 | 8 | −1000079.41051 | −0.452 | 2.1356 |
| Our DFT code | r2scan+rvv10 | 500 | Ba24Mo120Re24 | 22.111 | 8 | −1000080.12578 | −0.365 | 2.1499 |
| Our DFT code | r2scan+rvv10 | 500 | Ba24Mo120Re24 | 22.111 | 8 | −1000080.62787 | −0.235 | 2.1765 |
| Our DFT code | r2scan+rvv10 | 500 | Ba24Mo120Re24 | 22.111 | 8 | −1000079.75307 | −0.234 | 2.0411 |
| Our DFT code | r2scan+rvv10 | 500 | Ba24Mo120Re24 | 22.111 | 8 | −1000079.74485 | −0.164 | 2.4111 |
| Our DFT code | r2scan+rvv10 | 500 | Ba24Mo120Re24 | 22.111 | 8 | −1000080.54480 | −0.598 | 1.9140 |
| Our DFT code | r2scan+rvv10 | 500 | Ba24Mo120Re24 | 22.111 | 8 | −1000079.47688 | −0.191 | 2.7211 |
| Our DFT code | r2scan+rvv10 | 500 | Ba24Mo120Re24 | 22.111 | 8 | −1000079.58089 | −0.702 | 2.4777 |
| Our DFT code | r2scan+rvv10 | 500 | Ba24Mo120Re24 | 22.111 | 8 | −1000080.29195 | −0.234 | 2.6585 |
